# Local structure and the atoms' vibrations: RbVPo3, polymorph S8

The nominal charges in RbVPo3 are Rb +1, V +5 and Po -2.

Local structure and the atoms' vibrations of polymorph S8: near contacts, from PET-MAD's harmonic phonons
| Pair | Contacts in the primitive cell | Mean length (Å) | Static variance (Å²) | Thermal σ² at 20 K (Å²) | At 300 K | Range of lengths (Å) | Range of σ² at 300 K |
| --- | --- | --- | --- | --- | --- | --- | --- |
| V–V | 8 | 2.928 | 0.0294 | 0.0041 | 0.0155 | 2.662 to 3.088 | 0.0104 to 0.0214 |
| Rb–V | 54 | 4.830 | 0.0196 | 0.0074 | 0.0575 | 4.568 to 5.091 | 0.0363 to 0.1113 |
| V–Po | 54 | 2.765 | 0.0293 | 0.0025 | 0.0095 | 2.531 to 3.091 | 0.0027 to 0.0218 |
| Rb–Po | 115 | 4.011 | 0.0437 | 0.0058 | 0.0487 | 3.680 to 4.766 | 0.0224 to 0.1158 |
| Po–Po | 6 | 3.227 | 0.0461 | 0.0029 | 0.0237 | 2.948 to 3.521 | 0.0063 to 0.0512 |

The atoms' vibrations in S8, where β is the reduced partition function ratio for a nominal isotope one unit heavier than the element's mean mass
| Element | Kinetic energy at 300 K (meV) | Mean force constant (N/m) | 1000 ln β per mass unit at 300 K | At 600 K |
| --- | --- | --- | --- | --- |
| V | 41.99 | 132 | 2.39 | 0.61 |
| Rb | 39.04 | 18 | 0.12 | 0.03 |
| Po | 39.24 | 78 | not calculated | not calculated |

Limits and warnings
The motion is harmonic, so the peaks are symmetric. These values have no error bar of their own.
In S8 48% of the rms force at 600 K isn't harmonic, so its values at that temperature and above are rough.
For V in S8 40% of the rms force isn't harmonic at 300 K, so that element's motion is rough from there.
No separate long-range electric term is added to the phonons, so the splitting of longitudinal from transverse optical modes is missing at Γ and rough near it.
The Rb–Po shell has no clear end, as the next distance after 4.766 Å is 4.957 Å.
No neutron scattering length is tabulated for Po in pymatgen, so no G(r) is given for neutrons.

Potential
The potential here is PET-MAD (pet-mad-s v1.6.0), an open one that learned r²SCAN and covers these elements. It has no spin–orbit coupling, and no bar covers that. Po is given a mass of 208.98, and the heat and damage of radioactive decay are left out.

Wall time and hardware
The phonons and the pair distributions, in PET-MAD, for S8 (50 atoms in the cell): 343 s on 60 CPU cores, of which the potential used 32.
